# More states and competing phases in DFT: KTlV6Ag2Au2O18

DFT here is VASP in r²SCAN+rVV10.

S40, as DFT relaxed it:
P1; a 8.418, b 10.065, c 10.588, α 113.7, β 103.5, γ 92.8
K 0.020 0.530 0.515
K 0.994 0.505 0.833
Tl 0.857 0.113 0.997
Tl 0.860 0.095 0.348
V 0.577 0.360 0.535
V 0.264 0.291 0.625
V 0.448 0.631 0.787
V 0.750 0.717 0.708
V 0.582 0.360 0.882
V 0.238 0.279 0.946
V 0.432 0.630 0.117
V 0.747 0.725 0.044
V 0.603 0.370 0.214
V 0.237 0.289 0.288
V 0.436 0.628 0.447
V 0.755 0.736 0.386
Ag 0.431 0.973 0.732
Ag 0.442 0.986 0.076
Ag 0.018 0.532 0.179
Ag 0.443 0.976 0.400
Au 0.885 0.075 0.663
Au 0.122 0.924 0.838
Au 0.113 0.924 0.162
Au 0.125 0.927 0.485
O 0.705 0.662 0.846
O 0.263 0.526 0.720
O 0.613 0.191 0.467
O 0.963 0.740 0.762
O 0.324 0.330 0.483
O 0.064 0.285 0.584
O 0.530 0.382 0.709
O 0.761 0.467 0.601
O 0.502 0.606 0.617
O 0.292 0.107 0.558
O 0.702 0.882 0.765
O 0.413 0.802 0.844
O 0.697 0.703 0.198
O 0.244 0.523 0.044
O 0.617 0.190 0.832
O 0.960 0.736 0.095
O 0.324 0.321 0.816
O 0.036 0.239 0.848
O 0.503 0.384 0.049
O 0.769 0.464 0.973
O 0.510 0.606 0.959
O 0.290 0.104 0.898
O 0.707 0.891 0.082
O 0.396 0.800 0.170
O 0.709 0.674 0.514
O 0.243 0.532 0.369
O 0.638 0.198 0.159
O 0.964 0.743 0.416
O 0.229 0.310 0.122
O 0.043 0.279 0.285
O 0.505 0.390 0.358
O 0.785 0.474 0.276
O 0.507 0.614 0.289
O 0.273 0.107 0.223
O 0.736 0.916 0.472
O 0.412 0.802 0.508
K has 9 O at 2.62–3.06 Å; Tl has 6 O at 2.59–3.04 Å; V has 4 or 5 O at 1.63–2.17 Å, not counting any longer bonds; Ag has 5 to 7 O at 2.27–2.88 Å; Au has 2 O at 1.98–2.06 Å.

The relaxation of S40 on the coarser k-mesh, printed by the script:
step   energy/eV  volume/Å³  force/(eV/Å)  pressure/GPa  cycles
   1  -910.91674    797.329        0.4265        -0.849      13
   2  -910.93045    784.755        0.4066         0.294      13
   3  -911.00545    787.246        0.2048         0.092      14
   4  -911.00016    789.953        0.1684        -0.028      14
   5  -911.01632    789.868        0.0817        -0.099      14
   6  -911.01801    788.487        0.1112         0.035      14
   7  -911.02402    788.245        0.0382         0.006      14

VASP's OSZICAR for S40, on the final 3×3×3 k-mesh:
       N       E                     dE             d eps       ncg     rms          rms(c)
DAV:   1    -0.916840603050E+03   -0.91684E+03   -0.16719E+01 18240   0.479E+01    0.166E+01
DAV:   2    -0.919352816042E+03   -0.25122E+01   -0.16316E+01 18270   0.656E+01    0.291E+01
DAV:   3    -0.911165316511E+03    0.81875E+01   -0.52013E+00 17370   0.507E+01    0.606E+00
DAV:   4    -0.911171915391E+03   -0.65989E-02   -0.15166E+00 19740   0.617E+00    0.618E+00
DAV:   5    -0.911150673770E+03    0.21242E-01   -0.10049E-01 19140   0.226E+00    0.516E+00
DAV:   6    -0.911117660934E+03    0.33013E-01   -0.22591E-01 18690   0.580E+00    0.313E+00
DAV:   7    -0.911126521224E+03   -0.88603E-02   -0.12889E-01 19155   0.491E+00    0.314E+00
DAV:   8    -0.911084742642E+03    0.41779E-01   -0.69572E-02 18855   0.188E+00    0.247E+00
DAV:   9    -0.911066395372E+03    0.18347E-01   -0.10061E-02 18915   0.760E-01    0.209E+00
DAV:  10    -0.911046313870E+03    0.20082E-01   -0.10790E-02 18825   0.801E-01    0.146E+00
DAV:  11    -0.911031529817E+03    0.14784E-01   -0.16638E-02 18690   0.868E-01    0.757E-01
DAV:  12    -0.911027280218E+03    0.42496E-02   -0.10327E-02 19290   0.612E-01    0.347E-01
DAV:  13    -0.911026562318E+03    0.71790E-03   -0.18695E-03 18810   0.283E-01    0.223E-01
DAV:  14    -0.911026466480E+03    0.95838E-04   -0.38445E-04 16905   0.141E-01    0.161E-01
DAV:  15    -0.911026425634E+03    0.40846E-04   -0.93030E-04 18255   0.226E-01    0.618E-02
DAV:  16    -0.911026476170E+03   -0.50537E-04   -0.30891E-04 17325   0.933E-02    0.845E-02
DAV:  17    -0.911026447897E+03    0.28274E-04   -0.16251E-05  8400   0.546E-02    0.676E-02
DAV:  18    -0.911026403398E+03    0.44498E-04   -0.20172E-05  7560   0.508E-02    0.392E-02
DAV:  19    -0.911026389406E+03    0.13992E-04   -0.76875E-05  9495   0.417E-02
   1 F= -.91102639E+03 E0= -.91102639E+03  d E =-.782546E-20

S49, as DFT relaxed it:
P1; a 8.336, b 10.065, c 10.595, α 66.4, β 79.4, γ 77.2
K 0.993 0.532 0.989
K 0.993 0.523 0.657
Tl 0.147 0.106 0.090
Tl 0.142 0.122 0.447
V 0.556 0.643 0.855
V 0.251 0.726 0.699
V 0.422 0.368 0.808
V 0.738 0.300 0.958
V 0.563 0.629 0.525
V 0.255 0.741 0.365
V 0.396 0.373 0.476
V 0.764 0.286 0.629
V 0.567 0.648 0.187
V 0.246 0.736 0.031
V 0.424 0.377 0.147
V 0.764 0.300 0.284
Ag 0.561 0.990 0.249
Ag 0.565 0.984 0.902
Ag 0.977 0.547 0.318
Ag 0.564 0.988 0.562
Au 0.887 0.938 0.366
Au 0.880 0.934 0.056
Au 0.115 0.079 0.794
Au 0.878 0.933 0.696
O 0.678 0.329 0.787
O 0.237 0.473 0.799
O 0.582 0.816 0.784
O 0.937 0.298 0.930
O 0.291 0.680 0.881
O 0.038 0.750 0.718
O 0.494 0.611 0.708
O 0.743 0.544 0.860
O 0.481 0.400 0.959
O 0.299 0.890 0.627
O 0.715 0.116 0.038
O 0.387 0.198 0.883
O 0.770 0.315 0.450
O 0.210 0.472 0.450
O 0.602 0.798 0.460
O 0.965 0.244 0.659
O 0.296 0.672 0.546
O 0.042 0.752 0.382
O 0.491 0.620 0.372
O 0.751 0.521 0.535
O 0.484 0.390 0.615
O 0.295 0.908 0.315
O 0.709 0.113 0.693
O 0.372 0.200 0.538
O 0.679 0.344 0.117
O 0.242 0.490 0.142
O 0.597 0.819 0.121
O 0.959 0.290 0.224
O 0.305 0.714 0.197
O 0.037 0.746 0.072
O 0.499 0.626 0.039
O 0.757 0.544 0.206
O 0.500 0.398 0.301
O 0.261 0.917 0.936
O 0.725 0.120 0.357
O 0.379 0.210 0.220
K has 9 O at 2.59–3.03 Å; Tl has 5 or 6 O at 2.58–2.99 Å; V has 4 or 5 O at 1.63–2.16 Å, not counting any longer bonds; Ag has 5 or 6 O at 2.28–2.73 Å; Au has 2 O at 1.98–2.06 Å.

The relaxation of S49 on the coarser k-mesh, printed by the script:
step   energy/eV  volume/Å³  force/(eV/Å)  pressure/GPa  cycles
   1  -910.90673    797.618        0.4204        -0.817      17
   2  -910.91112    784.449        0.4023         0.395      13
   3  -910.98854    787.714        0.1497         0.166      14
   4  -910.98948    792.272         0.155        -0.174      15
   5  -911.00881    790.347        0.0557         -0.02      13
   6  -911.00756    789.744        0.0381        -0.043      14

VASP's OSZICAR for S49, on the final 3×3×3 k-mesh:
       N       E                     dE             d eps       ncg     rms          rms(c)
DAV:   1    -0.916052004598E+03   -0.91605E+03   -0.16149E+01 18105   0.452E+01    0.155E+01
DAV:   2    -0.918378573549E+03   -0.23266E+01   -0.14352E+01 18510   0.619E+01    0.274E+01
DAV:   3    -0.911097338036E+03    0.72812E+01   -0.43680E+00 17190   0.469E+01    0.622E+00
DAV:   4    -0.911181930824E+03   -0.84593E-01   -0.13883E+00 19635   0.591E+00    0.663E+00
DAV:   5    -0.911189192717E+03   -0.72619E-02   -0.73028E-02 19710   0.149E+00    0.629E+00
DAV:   6    -0.911098865243E+03    0.90327E-01   -0.13962E-01 18465   0.446E+00    0.548E+00
DAV:   7    -0.911316995261E+03   -0.21813E+00   -0.50848E-01 19185   0.737E+00    0.645E+00
DAV:   8    -0.911666393447E+03   -0.34940E+00   -0.35605E-01 18690   0.452E+00    0.845E+00
DAV:   9    -0.911620037949E+03    0.46355E-01   -0.74084E-02 19185   0.228E+00    0.800E+00
DAV:  10    -0.911558042573E+03    0.61995E-01   -0.95901E-03 19590   0.994E-01    0.761E+00
DAV:  11    -0.911338937191E+03    0.21911E+00   -0.83778E-02 18900   0.197E+00    0.605E+00
DAV:  12    -0.911263528122E+03    0.75409E-01   -0.38427E-02 19320   0.951E-01    0.530E+00
DAV:  13    -0.911251694008E+03    0.11834E-01   -0.36874E-03 19530   0.338E-01    0.522E+00
DAV:  14    -0.911222103035E+03    0.29591E-01   -0.41236E-03 18825   0.396E-01    0.486E+00
DAV:  15    -0.911155602337E+03    0.66501E-01   -0.18553E-02 18030   0.982E-01    0.400E+00
DAV:  16    -0.911097233408E+03    0.58369E-01   -0.29193E-02 19080   0.105E+00    0.307E+00
DAV:  17    -0.911036258107E+03    0.60975E-01   -0.47104E-02 17880   0.159E+00    0.173E+00
DAV:  18    -0.911012049925E+03    0.24208E-01   -0.52606E-02 18810   0.131E+00    0.576E-01
DAV:  19    -0.911011180404E+03    0.86952E-03   -0.62818E-03 17535   0.529E-01    0.497E-01
DAV:  20    -0.911011019478E+03    0.16093E-03   -0.13453E-03 18060   0.142E-01    0.473E-01
DAV:  21    -0.911010211164E+03    0.80831E-03   -0.54902E-04 16905   0.135E-01    0.365E-01
DAV:  22    -0.911009864843E+03    0.34632E-03   -0.35448E-04 18000   0.101E-01    0.291E-01
DAV:  23    -0.911009175547E+03    0.68930E-03   -0.11966E-03 17820   0.258E-01    0.129E-01
DAV:  24    -0.911009159708E+03    0.15839E-04   -0.45195E-04 19185   0.931E-02    0.813E-02
DAV:  25    -0.911009158732E+03    0.97571E-06   -0.15574E-05  7335   0.389E-02
   1 F= -.91100916E+03 E0= -.91100916E+03  d E =-.124898E-39

S4, as DFT relaxed it:
P1; a 8.452, b 9.889, c 10.651, α 111.7, β 99.9, γ 93.6
K 0.001 0.502 0.160
K 0.007 0.503 0.504
Tl 0.841 0.084 0.355
Tl 0.839 0.075 0.982
V 0.563 0.345 0.535
V 0.249 0.276 0.639
V 0.440 0.620 0.781
V 0.736 0.709 0.685
V 0.568 0.336 0.868
V 0.254 0.265 0.969
V 0.441 0.614 0.112
V 0.739 0.705 0.018
V 0.576 0.345 0.209
V 0.245 0.273 0.300
V 0.432 0.615 0.443
V 0.740 0.706 0.353
Ag 0.413 0.955 0.716
Ag 0.108 0.627 0.893
Ag 0.425 0.963 0.064
Ag 0.419 0.957 0.390
Au 0.904 0.356 0.770
Au 0.109 0.904 0.819
Au 0.106 0.908 0.149
Au 0.103 0.910 0.479
O 0.694 0.657 0.829
O 0.251 0.525 0.730
O 0.595 0.172 0.474
O 0.946 0.725 0.724
O 0.291 0.312 0.489
O 0.048 0.280 0.631
O 0.496 0.368 0.702
O 0.745 0.442 0.592
O 0.493 0.595 0.613
O 0.266 0.091 0.573
O 0.693 0.875 0.739
O 0.412 0.793 0.839
O 0.702 0.651 0.160
O 0.257 0.514 0.047
O 0.596 0.165 0.816
O 0.952 0.720 0.050
O 0.313 0.301 0.824
O 0.059 0.261 0.948
O 0.518 0.371 0.039
O 0.763 0.431 0.913
O 0.508 0.591 0.947
O 0.282 0.080 0.910
O 0.701 0.874 0.075
O 0.407 0.786 0.164
O 0.694 0.659 0.497
O 0.248 0.518 0.379
O 0.613 0.174 0.159
O 0.949 0.725 0.390
O 0.315 0.304 0.154
O 0.050 0.271 0.262
O 0.499 0.376 0.372
O 0.756 0.446 0.273
O 0.501 0.592 0.279
O 0.271 0.088 0.245
O 0.692 0.871 0.396
O 0.402 0.789 0.497
K has 9 or 10 O at 2.65–3.15 Å; Tl has 6 O at 2.60–3.05 Å; V has 4 or 5 O at 1.62–2.16 Å, not counting any longer bonds; Ag has 4 or 6 O at 2.25–2.60 Å; Au has 2 O at 1.98–2.05 Å.

The relaxation of S4 on the coarser k-mesh, printed by the script:
step   energy/eV  volume/Å³  force/(eV/Å)  pressure/GPa  cycles
   1  -911.21297    815.562        0.4287        -0.854      15
   2  -911.21571    800.927        0.3993         0.419      14
   3  -911.29852    806.938        0.1294         0.084      14
   4  -911.29875    809.237        0.1069        -0.057      14
   5  -911.30857    808.482        0.0472        -0.129      13
   6  -911.30678    806.559        0.0672          0.03      14
   7  -911.31148     806.99        0.0154         0.052      15

VASP's OSZICAR for S4, on the final 3×3×3 k-mesh:
       N       E                     dE             d eps       ncg     rms          rms(c)
DAV:   1    -0.915613123903E+03   -0.91561E+03   -0.15978E+01 18195   0.418E+01    0.146E+01
DAV:   2    -0.918127539897E+03   -0.25144E+01   -0.13973E+01 18420   0.600E+01    0.264E+01
DAV:   3    -0.911370511848E+03    0.67570E+01   -0.43802E+00 17520   0.437E+01    0.567E+00
DAV:   4    -0.911361421686E+03    0.90902E-02   -0.10764E+00 19965   0.548E+00    0.533E+00
DAV:   5    -0.911347116107E+03    0.14306E-01   -0.11028E-01 19200   0.318E+00    0.409E+00
DAV:   6    -0.911353657849E+03   -0.65417E-02   -0.11644E-01 17940   0.429E+00    0.198E+00
DAV:   7    -0.911329822355E+03    0.23835E-01   -0.54907E-02 19485   0.312E+00    0.146E+00
DAV:   8    -0.911320528050E+03    0.92943E-02   -0.36243E-02 18915   0.121E+00    0.105E+00
DAV:   9    -0.911315715634E+03    0.48124E-02   -0.56799E-03 18885   0.537E-01    0.776E-01
DAV:  10    -0.911312541805E+03    0.31738E-02   -0.34057E-03 18660   0.503E-01    0.418E-01
DAV:  11    -0.911311454338E+03    0.10875E-02   -0.23023E-03 19320   0.343E-01    0.178E-01
DAV:  12    -0.911311250219E+03    0.20412E-03   -0.85433E-04 18030   0.221E-01    0.950E-02
DAV:  13    -0.911311190359E+03    0.59860E-04   -0.23835E-04 15675   0.118E-01    0.502E-02
DAV:  14    -0.911311184213E+03    0.61462E-05   -0.78602E-05 10140   0.704E-02
   1 F= -.91131118E+03 E0= -.91131118E+03  d E =-.245997E-19

S5, as DFT relaxed it:
P1; a 8.470, b 9.938, c 10.662, α 112.3, β 99.8, γ 93.6
K 0.016 0.509 0.840
K 0.002 0.493 0.489
Tl 0.860 0.056 0.013
Tl 0.844 0.090 0.650
V 0.585 0.347 0.543
V 0.255 0.277 0.634
V 0.440 0.621 0.780
V 0.748 0.709 0.689
V 0.569 0.352 0.870
V 0.259 0.283 0.973
V 0.447 0.625 0.119
V 0.744 0.710 0.023
V 0.576 0.341 0.202
V 0.261 0.267 0.302
V 0.449 0.616 0.448
V 0.747 0.709 0.356
Ag 0.432 0.965 0.727
Ag 0.423 0.958 0.054
Ag 0.124 0.645 0.237
Ag 0.431 0.967 0.400
Au 0.110 0.914 0.814
Au 0.915 0.377 0.106
Au 0.119 0.907 0.149
Au 0.115 0.912 0.491
O 0.701 0.665 0.834
O 0.257 0.525 0.714
O 0.619 0.177 0.500
O 0.956 0.727 0.727
O 0.322 0.305 0.487
O 0.061 0.276 0.603
O 0.506 0.381 0.707
O 0.764 0.448 0.610
O 0.510 0.595 0.615
O 0.281 0.092 0.582
O 0.705 0.877 0.737
O 0.410 0.795 0.832
O 0.702 0.662 0.166
O 0.257 0.534 0.069
O 0.608 0.181 0.814
O 0.953 0.730 0.058
O 0.304 0.319 0.825
O 0.060 0.294 0.967
O 0.502 0.379 0.038
O 0.750 0.454 0.928
O 0.498 0.603 0.950
O 0.270 0.098 0.903
O 0.699 0.877 0.076
O 0.422 0.798 0.181
O 0.708 0.653 0.497
O 0.267 0.513 0.383
O 0.604 0.171 0.132
O 0.960 0.725 0.392
O 0.323 0.305 0.157
O 0.067 0.256 0.275
O 0.532 0.369 0.372
O 0.769 0.439 0.245
O 0.516 0.595 0.284
O 0.293 0.082 0.240
O 0.706 0.876 0.414
O 0.413 0.788 0.502
K has 9 or 10 O at 2.65–3.18 Å; Tl has 4 or 5 O at 2.52–2.92 Å; V has 4 or 5 O at 1.61–2.18 Å, not counting any longer bonds; Ag has 4 or 6 O at 2.25–2.72 Å; Au has 2 O at 1.99–2.05 Å.

The relaxation of S5 on the coarser k-mesh, printed by the script:
step   energy/eV  volume/Å³  force/(eV/Å)  pressure/GPa  cycles
   1  -911.15221    817.126         0.449        -0.832      15
   2  -911.15019    802.092        0.4326         0.451      14
   3  -911.23672    809.354        0.1202         0.014      15
   4  -911.23789    808.505        0.1034         0.226      14
   5  -911.24943    810.398        0.0287        -0.065      14

VASP's OSZICAR for S5, on the final 3×3×3 k-mesh:
       N       E                     dE             d eps       ncg     rms          rms(c)
DAV:   1    -0.914967577231E+03   -0.91497E+03   -0.15429E+01 18060   0.394E+01    0.137E+01
DAV:   2    -0.917182391029E+03   -0.22148E+01   -0.12231E+01 18405   0.568E+01    0.246E+01
DAV:   3    -0.911287821222E+03    0.58946E+01   -0.38696E+00 17505   0.407E+01    0.558E+00
DAV:   4    -0.911285055642E+03    0.27656E-02   -0.92709E-01 19515   0.514E+00    0.530E+00
DAV:   5    -0.911285925675E+03   -0.87003E-03   -0.98084E-02 19155   0.318E+00    0.405E+00
DAV:   6    -0.911293218653E+03   -0.72930E-02   -0.11659E-01 18030   0.437E+00    0.201E+00
DAV:   7    -0.911267434726E+03    0.25784E-01   -0.52106E-02 19485   0.297E+00    0.148E+00
DAV:   8    -0.911257520077E+03    0.99146E-02   -0.35549E-02 19245   0.112E+00    0.105E+00
DAV:   9    -0.911253205758E+03    0.43143E-02   -0.52651E-03 19350   0.471E-01    0.806E-01
DAV:  10    -0.911249804424E+03    0.34013E-02   -0.32328E-03 18735   0.451E-01    0.465E-01
DAV:  11    -0.911248272255E+03    0.15322E-02   -0.28531E-03 19200   0.361E-01    0.185E-01
DAV:  12    -0.911248072898E+03    0.19936E-03   -0.98395E-04 18735   0.194E-01    0.958E-02
DAV:  13    -0.911248028283E+03    0.44615E-04   -0.19610E-04 15465   0.112E-01    0.600E-02
DAV:  14    -0.911248010622E+03    0.17661E-04   -0.24547E-05  8265   0.617E-02
   1 F= -.91124801E+03 E0= -.91124801E+03  d E =-.557413E-15

S6, as DFT relaxed it:
P1; a 8.610, b 9.805, c 10.655, α 110.1, β 104.2, γ 92.3
K 0.009 0.509 0.174
K 0.993 0.489 0.504
Tl 0.831 0.087 0.025
Tl 0.859 0.056 0.639
V 0.571 0.347 0.217
V 0.254 0.265 0.629
V 0.439 0.613 0.446
V 0.740 0.703 0.365
V 0.571 0.338 0.550
V 0.249 0.281 0.968
V 0.436 0.617 0.777
V 0.738 0.705 0.699
V 0.565 0.344 0.886
V 0.247 0.273 0.299
V 0.438 0.623 0.115
V 0.737 0.711 0.033
Ag 0.415 0.957 0.390
Ag 0.116 0.640 0.900
Ag 0.426 0.961 0.728
Ag 0.419 0.962 0.056
Au 0.906 0.375 0.783
Au 0.100 0.913 0.829
Au 0.106 0.910 0.154
Au 0.111 0.903 0.498
O 0.699 0.649 0.508
O 0.253 0.516 0.711
O 0.600 0.176 0.155
O 0.951 0.722 0.746
O 0.318 0.301 0.487
O 0.060 0.257 0.581
O 0.518 0.369 0.383
O 0.752 0.444 0.274
O 0.498 0.592 0.283
O 0.283 0.079 0.579
O 0.692 0.868 0.415
O 0.404 0.785 0.494
O 0.694 0.659 0.842
O 0.247 0.534 0.045
O 0.603 0.168 0.508
O 0.946 0.729 0.076
O 0.307 0.305 0.819
O 0.049 0.293 0.919
O 0.509 0.371 0.715
O 0.764 0.437 0.633
O 0.506 0.591 0.618
O 0.260 0.096 0.914
O 0.698 0.873 0.739
O 0.400 0.789 0.822
O 0.695 0.662 0.176
O 0.257 0.512 0.384
O 0.604 0.174 0.847
O 0.948 0.724 0.413
O 0.298 0.314 0.155
O 0.053 0.269 0.266
O 0.490 0.378 0.047
O 0.744 0.448 0.961
O 0.497 0.600 0.951
O 0.275 0.087 0.238
O 0.691 0.876 0.073
O 0.414 0.797 0.169
K has 9 O at 2.66–3.14 Å; Tl has 4 or 5 O at 2.50–2.95 Å; V has 4 or 5 O at 1.61–2.15 Å, not counting any longer bonds; Ag has 4 to 6 O at 2.25–2.59 Å; Au has 2 O at 1.99–2.06 Å.

The relaxation of S6 on the coarser k-mesh, printed by the script:
step   energy/eV  volume/Å³  force/(eV/Å)  pressure/GPa  cycles
   1  -911.14362    817.039        0.4498        -0.827      15
   2  -911.14179    803.859         0.421         0.272      14
   3  -911.22256    809.582        0.1495         0.018      15
   4  -911.20841    809.348         0.192         0.147      15
   5  -911.23789    811.069        0.0917        -0.046      14
   6  -911.23929    811.173        0.0395        -0.112      15

VASP's OSZICAR for S6, on the final 3×3×3 k-mesh:
       N       E                     dE             d eps       ncg     rms          rms(c)
DAV:   1    -0.915622484491E+03   -0.91562E+03   -0.15877E+01 18045   0.425E+01    0.147E+01
DAV:   2    -0.917994196630E+03   -0.23717E+01   -0.14125E+01 18555   0.599E+01    0.262E+01
DAV:   3    -0.911305765434E+03    0.66884E+01   -0.43755E+00 17295   0.439E+01    0.555E+00
DAV:   4    -0.911295302261E+03    0.10463E-01   -0.11160E+00 19785   0.551E+00    0.536E+00
DAV:   5    -0.911286322244E+03    0.89800E-02   -0.10571E-01 19020   0.295E+00    0.409E+00
DAV:   6    -0.911292971623E+03   -0.66494E-02   -0.12589E-01 17955   0.451E+00    0.222E+00
DAV:   7    -0.911267193097E+03    0.25779E-01   -0.60704E-02 19005   0.335E+00    0.168E+00
DAV:   8    -0.911254021504E+03    0.13172E-01   -0.41006E-02 19245   0.121E+00    0.121E+00
DAV:   9    -0.911249640919E+03    0.43806E-02   -0.54139E-03 18990   0.476E-01    0.100E+00
DAV:  10    -0.911245024330E+03    0.46166E-02   -0.32664E-03 18660   0.473E-01    0.655E-01
DAV:  11    -0.911241966069E+03    0.30583E-02   -0.49019E-03 19110   0.511E-01    0.257E-01
DAV:  12    -0.911241575569E+03    0.39050E-03   -0.17701E-03 19320   0.239E-01    0.128E-01
DAV:  13    -0.911241517294E+03    0.58274E-04   -0.28199E-04 16200   0.132E-01    0.929E-02
DAV:  14    -0.911241470995E+03    0.46299E-04   -0.43312E-05  9315   0.795E-02    0.583E-02
DAV:  15    -0.911241479216E+03   -0.82211E-05   -0.38621E-04 15630   0.864E-02    0.233E-02
DAV:  16    -0.911241472757E+03    0.64596E-05   -0.18624E-05  7800   0.472E-02
   1 F= -.91124147E+03 E0= -.91124147E+03  d E =-.160026E-25

S7, as DFT relaxed it:
P1; a 8.465, b 9.894, c 10.651, α 111.3, β 99.8, γ 93.6
K 0.989 0.498 0.487
K 0.002 0.512 0.837
Tl 0.835 0.068 0.005
Tl 0.833 0.092 0.644
V 0.570 0.351 0.540
V 0.241 0.283 0.634
V 0.425 0.626 0.775
V 0.733 0.712 0.684
V 0.557 0.357 0.871
V 0.248 0.277 0.968
V 0.431 0.638 0.117
V 0.727 0.718 0.015
V 0.563 0.352 0.202
V 0.243 0.277 0.300
V 0.436 0.621 0.445
V 0.735 0.711 0.348
Ag 0.901 0.389 0.100
Ag 0.411 0.968 0.050
Ag 0.422 0.970 0.721
Ag 0.414 0.971 0.396
Au 0.096 0.913 0.814
Au 0.102 0.919 0.138
Au 0.099 0.652 0.230
Au 0.103 0.918 0.487
O 0.679 0.663 0.826
O 0.244 0.525 0.709
O 0.601 0.179 0.497
O 0.941 0.729 0.725
O 0.301 0.308 0.485
O 0.046 0.281 0.607
O 0.495 0.383 0.706
O 0.750 0.448 0.605
O 0.498 0.599 0.610
O 0.266 0.097 0.586
O 0.690 0.880 0.732
O 0.392 0.798 0.823
O 0.691 0.672 0.161
O 0.233 0.562 0.084
O 0.596 0.188 0.824
O 0.933 0.745 0.038
O 0.298 0.324 0.826
O 0.053 0.291 0.949
O 0.486 0.390 0.039
O 0.738 0.460 0.934
O 0.478 0.609 0.948
O 0.262 0.093 0.904
O 0.677 0.884 0.061
O 0.419 0.813 0.177
O 0.701 0.660 0.493
O 0.256 0.518 0.386
O 0.594 0.181 0.135
O 0.954 0.728 0.373
O 0.307 0.312 0.155
O 0.049 0.273 0.264
O 0.511 0.375 0.371
O 0.749 0.451 0.253
O 0.503 0.606 0.281
O 0.273 0.092 0.241
O 0.697 0.878 0.408
O 0.401 0.793 0.499
K has 8 or 9 O at 2.66–2.99 Å; Tl has 4 or 5 O at 2.50–2.97 Å; V has 4 or 5 O at 1.61–2.18 Å, not counting any longer bonds; Ag has 4 or 6 O at 2.19–2.63 Å; Au has 2 O at 1.99–2.08 Å.

The relaxation of S7 on the coarser k-mesh, printed by the script:
step   energy/eV  volume/Å³  force/(eV/Å)  pressure/GPa  cycles
   1  -911.07433    818.956        0.4369        -0.829      13
   2  -911.07422    803.975        0.4239         0.409      14
   3  -911.15836     809.59        0.1453         0.083      15
   4  -911.16126    809.624        0.1669         0.239      15
   5  -911.18234    811.833         0.052        -0.022      14
   6  -911.18104    811.533        0.0572        -0.099      13
   7  -911.18581     811.02         0.027        -0.035      14

VASP's OSZICAR for S7, on the final 3×3×3 k-mesh:
       N       E                     dE             d eps       ncg     rms          rms(c)
DAV:   1    -0.915690696241E+03   -0.91569E+03   -0.16056E+01 18075   0.422E+01    0.149E+01
DAV:   2    -0.918171486701E+03   -0.24808E+01   -0.14845E+01 18675   0.607E+01    0.265E+01
DAV:   3    -0.911259037042E+03    0.69124E+01   -0.48523E+00 17220   0.448E+01    0.573E+00
DAV:   4    -0.911271908888E+03   -0.12872E-01   -0.11535E+00 18960   0.542E+00    0.564E+00
DAV:   5    -0.911257692312E+03    0.14217E-01   -0.86956E-02 19410   0.265E+00    0.449E+00
DAV:   6    -0.911269372116E+03   -0.11680E-01   -0.19161E-01 18270   0.533E+00    0.280E+00
DAV:   7    -0.911257969182E+03    0.11403E-01   -0.95853E-02 18855   0.408E+00    0.266E+00
DAV:   8    -0.911220517348E+03    0.37452E-01   -0.54240E-02 18525   0.166E+00    0.192E+00
DAV:   9    -0.911209078587E+03    0.11439E-01   -0.10306E-02 18585   0.652E-01    0.158E+00
DAV:  10    -0.911196106032E+03    0.12973E-01   -0.93894E-03 18945   0.767E-01    0.102E+00
DAV:  11    -0.911188681102E+03    0.74249E-02   -0.10281E-02 19050   0.644E-01    0.492E-01
DAV:  12    -0.911186786628E+03    0.18945E-02   -0.56320E-03 19380   0.445E-01    0.208E-01
DAV:  13    -0.911186549222E+03    0.23741E-03   -0.11823E-03 18825   0.225E-01    0.128E-01
DAV:  14    -0.911186529521E+03    0.19702E-04   -0.19670E-04 15315   0.983E-02    0.820E-02
DAV:  15    -0.911186566859E+03   -0.37338E-04   -0.41272E-04 17580   0.144E-01    0.586E-02
DAV:  16    -0.911186538466E+03    0.28393E-04   -0.28171E-05  8400   0.685E-02    0.357E-02
DAV:  17    -0.911186530595E+03    0.78709E-05   -0.16872E-05  7200   0.423E-02
   1 F= -.91118653E+03 E0= -.91118653E+03  d E =-.504863E-17

S14, as DFT relaxed it:
P1; a 8.365, b 10.084, c 10.629, α 113.7, β 101.1, γ 92.6
K 0.997 0.503 0.825
K 0.008 0.517 0.173
Tl 0.857 0.092 0.992
Tl 0.856 0.087 0.345
V 0.576 0.359 0.533
V 0.247 0.280 0.623
V 0.433 0.620 0.781
V 0.739 0.710 0.696
V 0.580 0.355 0.870
V 0.245 0.281 0.957
V 0.431 0.627 0.115
V 0.737 0.717 0.029
V 0.574 0.362 0.206
V 0.246 0.284 0.293
V 0.424 0.622 0.448
V 0.738 0.717 0.368
Ag 0.992 0.495 0.490
Ag 0.432 0.979 0.061
Ag 0.407 0.962 0.730
Ag 0.403 0.975 0.381
Au 0.677 0.041 0.623
Au 0.103 0.915 0.815
Au 0.102 0.919 0.144
Au 0.105 0.916 0.487
O 0.698 0.656 0.836
O 0.250 0.516 0.711
O 0.609 0.188 0.459
O 0.950 0.729 0.728
O 0.313 0.310 0.479
O 0.049 0.277 0.585
O 0.520 0.375 0.701
O 0.763 0.459 0.589
O 0.498 0.597 0.616
O 0.272 0.094 0.559
O 0.690 0.875 0.763
O 0.396 0.789 0.841
O 0.692 0.676 0.178
O 0.249 0.523 0.043
O 0.624 0.180 0.807
O 0.948 0.734 0.071
O 0.308 0.310 0.811
O 0.047 0.277 0.926
O 0.511 0.377 0.033
O 0.761 0.455 0.943
O 0.501 0.596 0.949
O 0.271 0.096 0.900
O 0.691 0.882 0.077
O 0.394 0.798 0.167
O 0.686 0.676 0.507
O 0.235 0.527 0.395
O 0.618 0.193 0.155
O 0.947 0.734 0.410
O 0.303 0.321 0.148
O 0.046 0.283 0.270
O 0.500 0.392 0.370
O 0.755 0.469 0.278
O 0.487 0.604 0.283
O 0.268 0.099 0.219
O 0.701 0.894 0.432
O 0.393 0.794 0.509
K has 9 O at 2.66–3.15 Å; Tl has 6 O at 2.61–3.10 Å; V has 4 or 5 O at 1.62–2.18 Å, not counting any longer bonds; Ag has 5 to 8 O at 2.25–2.87 Å; Au has 2 O at 1.99–2.04 Å.

The relaxation of S14 on the coarser k-mesh, printed by the script:
step   energy/eV  volume/Å³  force/(eV/Å)  pressure/GPa  cycles
   1   -911.0547    805.828        0.4182        -0.816      14
   2  -911.04979    790.868         0.423         0.408      14
   3  -911.13574     800.07        0.1928        -0.246      15
   4  -911.15706    798.298        0.0768        -0.028      16
   5   -911.1549    797.574        0.0828         0.079      13
   6  -911.15927    798.058        0.0315         0.022      14

VASP's OSZICAR for S14, on the final 3×3×3 k-mesh:
       N       E                     dE             d eps       ncg     rms          rms(c)
DAV:   1    -0.915357155884E+03   -0.91536E+03   -0.15752E+01 18270   0.413E+01    0.145E+01
DAV:   2    -0.917649485118E+03   -0.22923E+01   -0.13038E+01 19035   0.585E+01    0.257E+01
DAV:   3    -0.911195817374E+03    0.64537E+01   -0.37185E+00 17715   0.424E+01    0.600E+00
DAV:   4    -0.911263203653E+03   -0.67386E-01   -0.11071E+00 19590   0.504E+00    0.636E+00
DAV:   5    -0.911270172044E+03   -0.69684E-02   -0.61547E-02 20100   0.127E+00    0.604E+00
DAV:   6    -0.911219228473E+03    0.50944E-01   -0.12609E-01 19215   0.460E+00    0.547E+00
DAV:   7    -0.911332947832E+03   -0.11372E+00   -0.25685E-01 19020   0.544E+00    0.548E+00
DAV:   8    -0.911442941637E+03   -0.10999E+00   -0.14681E-01 18465   0.328E+00    0.580E+00
DAV:   9    -0.911429690237E+03    0.13251E-01   -0.34448E-02 19950   0.144E+00    0.544E+00
DAV:  10    -0.911410675881E+03    0.19014E-01   -0.59858E-03 19275   0.874E-01    0.516E+00
DAV:  11    -0.911348668561E+03    0.62007E-01   -0.16383E-02 19380   0.839E-01    0.449E+00
DAV:  12    -0.911301750202E+03    0.46918E-01   -0.14679E-02 19320   0.647E-01    0.389E+00
DAV:  13    -0.911297243882E+03    0.45063E-02   -0.13984E-03 19530   0.237E-01    0.386E+00
DAV:  14    -0.911282570039E+03    0.14674E-01   -0.16005E-03 18060   0.252E-01    0.366E+00
DAV:  15    -0.911238019142E+03    0.44551E-01   -0.15512E-02 18660   0.862E-01    0.293E+00
DAV:  16    -0.911210470837E+03    0.27548E-01   -0.14631E-02 18885   0.675E-01    0.234E+00
DAV:  17    -0.911180925461E+03    0.29545E-01   -0.16761E-02 18630   0.937E-01    0.155E+00
DAV:  18    -0.911166069270E+03    0.14856E-01   -0.21290E-02 19200   0.828E-01    0.839E-01
DAV:  19    -0.911165374912E+03    0.69436E-03   -0.25477E-03 17175   0.346E-01    0.779E-01
DAV:  20    -0.911162822751E+03    0.25522E-02   -0.25102E-03 18300   0.312E-01    0.546E-01
DAV:  21    -0.911161496638E+03    0.13261E-02   -0.18719E-03 18765   0.264E-01    0.368E-01
DAV:  22    -0.911161288379E+03    0.20826E-03   -0.30503E-04 18570   0.109E-01    0.305E-01
DAV:  23    -0.911161248581E+03    0.39799E-04   -0.15602E-05  8190   0.396E-02    0.280E-01
DAV:  24    -0.911161091167E+03    0.15741E-03   -0.40829E-05  8835   0.777E-02    0.227E-01
DAV:  25    -0.911161059188E+03    0.31980E-04   -0.31477E-04 16215   0.536E-02    0.179E-01
DAV:  26    -0.911161054393E+03    0.47951E-05   -0.10231E-05  6900   0.259E-02
   1 F= -.91116105E+03 E0= -.91116105E+03  d E =-.825643E-36

S161, as DFT relaxed it:
P1; a 8.697, b 9.155, c 10.704, α 101.9, β 101.7, γ 98.8
K 0.990 0.488 0.499
K 0.989 0.495 0.825
Tl 0.012 0.525 0.169
Tl 0.832 0.154 0.057
V 0.551 0.343 0.561
V 0.242 0.258 0.663
V 0.427 0.627 0.756
V 0.740 0.710 0.658
V 0.550 0.347 0.896
V 0.230 0.271 0.992
V 0.433 0.628 0.093
V 0.733 0.712 0.991
V 0.549 0.346 0.227
V 0.240 0.271 0.331
V 0.429 0.630 0.425
V 0.743 0.708 0.327
Ag 0.459 0.975 0.991
Ag 0.495 0.989 0.668
Ag 0.496 0.992 0.329
Ag 0.149 0.913 0.433
Au 0.882 0.072 0.652
Au 0.091 0.902 0.827
Au 0.098 0.910 0.154
Au 0.884 0.075 0.340
O 0.687 0.672 0.806
O 0.244 0.519 0.707
O 0.577 0.167 0.535
O 0.943 0.723 0.694
O 0.299 0.302 0.513
O 0.039 0.247 0.635
O 0.491 0.369 0.722
O 0.733 0.457 0.608
O 0.491 0.607 0.597
O 0.260 0.077 0.630
O 0.731 0.899 0.682
O 0.404 0.805 0.783
O 0.691 0.667 0.144
O 0.247 0.522 0.039
O 0.576 0.169 0.874
O 0.941 0.736 0.026
O 0.299 0.304 0.844
O 0.039 0.269 0.944
O 0.486 0.374 0.058
O 0.735 0.455 0.945
O 0.493 0.604 0.931
O 0.237 0.080 0.961
O 0.697 0.884 0.017
O 0.409 0.805 0.125
O 0.681 0.669 0.473
O 0.246 0.515 0.378
O 0.567 0.166 0.195
O 0.940 0.718 0.370
O 0.274 0.304 0.176
O 0.037 0.251 0.318
O 0.484 0.364 0.386
O 0.735 0.448 0.279
O 0.490 0.600 0.265
O 0.252 0.079 0.295
O 0.731 0.897 0.355
O 0.395 0.805 0.448
K has 8 O at 2.69–2.92 Å; Tl has 4 or 8 O at 2.48–3.24 Å; V has 4 to 6 O at 1.63–2.19 Å, not counting any longer bonds; Ag has 4 or 6 O at 2.23–2.58 Å; Au has 2 O at 1.99–2.02 Å.

The relaxation of S161 on the coarser k-mesh, printed by the script:
step   energy/eV  volume/Å³  force/(eV/Å)  pressure/GPa  cycles
   1  -910.79684    807.907        0.3425          -0.8      12
   2  -910.79083    793.179        0.3361         0.482      14
   3  -910.87195    798.077        0.2484         0.137      15
   4  -910.89509    798.145        0.2426         0.225      14
   5  -910.90768     800.33        0.0681        -0.098      14
   6  -910.90571    799.592        0.1223        -0.078      14
   7  -910.91205    799.462        0.0322        -0.058      14

VASP's OSZICAR for S161, on the final 3×3×3 k-mesh:
       N       E                     dE             d eps       ncg     rms          rms(c)
DAV:   1    -0.916654399670E+03   -0.91665E+03   -0.17008E+01 18675   0.477E+01    0.163E+01
DAV:   2    -0.919288531779E+03   -0.26341E+01   -0.16086E+01 18630   0.659E+01    0.296E+01
DAV:   3    -0.911096107351E+03    0.81924E+01   -0.56613E+00 17505   0.509E+01    0.595E+00
DAV:   4    -0.911088606275E+03    0.75011E-02   -0.14814E+00 19575   0.598E+00    0.591E+00
DAV:   5    -0.911041218873E+03    0.47387E-01   -0.11079E-01 19410   0.243E+00    0.481E+00
DAV:   6    -0.910998413960E+03    0.42805E-01   -0.19203E-01 18180   0.561E+00    0.291E+00
DAV:   7    -0.910994501413E+03    0.39125E-02   -0.15012E-01 18510   0.518E+00    0.298E+00
DAV:   8    -0.910953657116E+03    0.40844E-01   -0.80068E-02 18285   0.210E+00    0.221E+00
DAV:   9    -0.910940716333E+03    0.12941E-01   -0.11026E-02 19455   0.761E-01    0.188E+00
DAV:  10    -0.910927768594E+03    0.12948E-01   -0.70781E-03 18825   0.688E-01    0.140E+00
DAV:  11    -0.910915110737E+03    0.12658E-01   -0.14209E-02 18915   0.815E-01    0.694E-01
DAV:  12    -0.910911824027E+03    0.32867E-02   -0.86573E-03 19395   0.543E-01    0.320E-01
DAV:  13    -0.910911120757E+03    0.70327E-03   -0.20835E-03 19170   0.312E-01    0.164E-01
DAV:  14    -0.910911084796E+03    0.35961E-04   -0.53723E-04 18360   0.157E-01    0.113E-01
DAV:  15    -0.910911133919E+03   -0.49123E-04   -0.39756E-04 16860   0.137E-01    0.559E-02
DAV:  16    -0.910911142359E+03   -0.84397E-05   -0.71210E-05 10515   0.931E-02
   1 F= -.91091114E+03 E0= -.91091114E+03  d E =-.170475E-11

S174, as DFT relaxed it:
P-1; a 9.734, b 9.808, c 10.194, α 110.8, β 90.6, γ 113.8
K 2i 0.121 0.939 0.111
Tl 2i 0.540 0.678 0.895
V 2i 0.835 0.248 0.615
V 2i 0.889 0.612 0.760
V 2i 0.836 0.426 0.387
V 2i 0.779 0.062 0.249
V 2i 0.501 0.905 0.611
V 2i 0.563 0.268 0.761
Ag 2i 0.209 0.276 0.731
Ag 2i 0.862 0.491 0.056
Au 2i 0.661 0.661 0.496
Au 1d 0.500 0.000 0.000
Au 1b 0.000 0.000 0.500
O 2i 0.934 0.271 0.297
O 2i 0.787 0.554 0.524
O 2i 0.933 0.266 0.757
O 2i 0.541 0.631 0.175
O 2i 0.734 0.400 0.709
O 2i 0.140 0.063 0.802
O 2i 0.959 0.436 0.595
O 2i 0.875 0.110 0.476
O 2i 0.705 0.232 0.400
O 2i 0.969 0.627 0.914
O 2i 0.705 0.047 0.089
O 2i 0.761 0.426 0.243
O 2i 0.596 0.944 0.293
O 2i 0.459 0.226 0.533
O 2i 0.588 0.908 0.746
O 2i 0.189 0.263 0.190
O 2i 0.631 0.105 0.602
O 2i 0.653 0.279 0.907
K has 6 O at 2.68–2.76 Å; Tl has 7 O at 2.62–3.12 Å; V has 4 or 5 O at 1.60–2.15 Å, not counting any longer bonds; Ag has 4 or 5 O at 2.25–2.74 Å; Au has 2 O at 1.98–1.99 Å.

The relaxation of S174 on the coarser k-mesh, printed by the script:
step   energy/eV  volume/Å³  force/(eV/Å)  pressure/GPa  cycles
   1  -910.61134    823.783        0.3793        -0.758      16
   2  -910.60497     811.24        0.3663         0.244      14
   3  -910.70508    817.564        0.1445         0.075      14
   4  -910.70531    817.245        0.1182         0.213      14
   5   -910.7253    820.262        0.0548        -0.114      14
   6  -910.72295    819.041        0.0853        -0.033      14
   7  -910.72704    819.033        0.0278        -0.046      15

VASP's OSZICAR for S174, on the final 3×3×3 k-mesh:
       N       E                     dE             d eps       ncg     rms          rms(c)
DAV:   1    -0.919464799016E+03   -0.91946E+03   -0.18573E+01 18270   0.551E+01    0.203E+01
DAV:   2    -0.923307089281E+03   -0.38423E+01   -0.26195E+01 18285   0.787E+01    0.359E+01
DAV:   3    -0.911004211382E+03    0.12303E+02   -0.77595E+00 17655   0.628E+01    0.601E+00
DAV:   4    -0.911055869127E+03   -0.51658E-01   -0.23841E+00 19755   0.699E+00    0.606E+00
DAV:   5    -0.910898010256E+03    0.15786E+00   -0.13657E-01 19305   0.275E+00    0.459E+00
DAV:   6    -0.910794607049E+03    0.10340E+00   -0.26442E-01 18975   0.667E+00    0.287E+00
DAV:   7    -0.910860343643E+03   -0.65737E-01   -0.18897E-01 19125   0.422E+00    0.375E+00
DAV:   8    -0.910799221449E+03    0.61122E-01   -0.49262E-02 18480   0.242E+00    0.282E+00
DAV:   9    -0.910764357306E+03    0.34864E-01   -0.24972E-02 18480   0.129E+00    0.196E+00
DAV:  10    -0.910746294626E+03    0.18063E-01   -0.13132E-02 18810   0.976E-01    0.138E+00
DAV:  11    -0.910731990907E+03    0.14304E-01   -0.23426E-02 18720   0.104E+00    0.669E-01
DAV:  12    -0.910729506360E+03    0.24845E-02   -0.67769E-03 20025   0.469E-01    0.435E-01
DAV:  13    -0.910728808616E+03    0.69774E-03   -0.10992E-03 18345   0.183E-01    0.329E-01
DAV:  14    -0.910728288483E+03    0.52013E-03   -0.18202E-03 18900   0.291E-01    0.108E-01
DAV:  15    -0.910728306961E+03   -0.18478E-04   -0.11490E-03 19050   0.201E-01    0.766E-02
DAV:  16    -0.910728326258E+03   -0.19297E-04   -0.24488E-04 15000   0.898E-02    0.736E-02
DAV:  17    -0.910728285028E+03    0.41230E-04   -0.20353E-05  8370   0.517E-02    0.528E-02
DAV:  18    -0.910728260153E+03    0.24875E-04   -0.19614E-05  7725   0.419E-02    0.348E-02
DAV:  19    -0.910728246830E+03    0.13323E-04   -0.30094E-05  7395   0.434E-02
   1 F= -.91072825E+03 E0= -.91072825E+03  d E =-.989083-103
